# A search for the voltage window for S634: Li2Cr2AsBr5

Its self-consistent runs, the preliminary ones and those for corrections included. Energies and band edges depend on the cutoff and k-points, and different programs and functionals share no zero
| Program | Functional | Cutoff (eV) | Cell | Å³/atom | k-points | Energy (eV) | Pressure (GPa) | Largest force (eV/Å) |
| --- | --- | --- | --- | --- | --- | --- | --- | --- |
| VASP | r2scan+rvv10 (spin) | 500 | Cr2As2 | 17.035 | 10 | −63.15296 |  | 0.0000 |
| VASP | r2scan+rvv10 (spin) | 600 | Cr2As2 | 16.825 | 21 | −63.16899 | −0.046 | 0.0000 |
| VASP | r2scan+rvv10 (spin) | 500 | Cr2As2 | 16.825 | 48 | −63.05713 |  | 0.0000 |
| VASP | r2scan+rvv10 (spin) | 500 | Cr2As2 | 16.825 | 48 | −63.13677 |  | 0.0000 |
| VASP | r2scan+rvv10 (spin) | 500 | Cr4As4 | 16.825 | 62 | −126.16282 |  | 0.4592 |
| VASP | r2scan+rvv10 (spin) | 500 | Cr2As2 | 16.825 | 56 | −63.13939 |  | 0.0000 |
| VASP | r2scan+rvv10 (spin) | 500 | Cr4As4 | 16.825 | 72 | −126.08857 |  | 0.0949 |
| VASP | r2scan+rvv10 (spin) | 500 | Cr4As4 | 16.825 | 72 | −126.21625 |  | 0.1331 |
| VASP | r2scan+rvv10 (spin) | 600 | Cr2As2 | 16.505 | 21 | −63.23764 | −0.029 | 0.0000 |
| VASP | r2scan+rvv10 (spin) | 600 | Cr2As2 | 16.508 | 21 | −63.23779 | 0.079 | 0.0000 |
| VASP | r2scan+rvv10 (spin) | 600 | Cr2As2 | 16.508 | 144 | −63.23850 | −0.001 | 0.0000 |
| VASP | r2scan+rvv10 (spin) | 600 | Cr2As2 | 16.825 | 135 | −63.17281 | 0.034 | 0.0000 |
| VASP | r2scan+rvv10 (spin) | 500 | Cr2As2 | 17.035 | 48 | −63.13419 |  | 0.0000 |
| VASP | r2scan+rvv10 (spin) | 500 | Cr2As2 | 17.035 | 48 | −63.01697 |  | 0.0000 |
| VASP | r2scan+rvv10 (spin) | 500 | Cr4As4 | 17.035 | 62 | −126.13546 |  | 0.4251 |
| VASP | r2scan+rvv10 (spin) | 500 | Cr2As2 | 17.035 | 56 | −63.13803 |  | 0.0000 |
| VASP | r2scan+rvv10 (spin) | 600 | Cr4As4 | 16.454 | 17 | −126.33885 | 0.027 | 0.0240 |
| VASP | r2scan+rvv10 (spin) | 600 | Cr4As4 | 16.454 | 77 | −126.33026 | 0.144 | 0.0300 |
| VASP | r2scan+rvv10 (spin) | 500 | Cr2As2 | 16.508 | 48 | −62.97388 |  | 0.0000 |
| VASP | r2scan+rvv10 (spin) | 500 | Cr2As2 | 16.508 | 48 | −63.20445 |  | 0.0000 |
| VASP | r2scan+rvv10 (spin) | 500 | Cr4As4 | 16.508 | 62 | −125.88849 |  | 0.7941 |
| VASP | r2scan+rvv10 (spin) | 500 | Cr2As2 | 16.508 | 56 | −62.97702 |  | 0.0000 |
| VASP | r2scan+rvv10 (spin) | 600 | Cr4As4 | 16.474 | 17 | −126.33800 | −0.006 | 0.0018 |
| VASP | r2scan+rvv10 (spin) | 600 | Cr4As4 | 16.462 | 17 | −126.33887 | 0.097 | 0.0014 |
| VASP | r2scan+rvv10 (spin) | 600 | Cr4As4 | 16.462 | 77 | −126.33048 | 0.087 | 0.0086 |
| VASP | r2scan+rvv10 (spin) | 500 | Cr2Br6 | 28.369 | 5 | −119.93638 |  | 0.0331 |
| VASP | r2scan+rvv10 (spin) | 600 | Cr2Br6 | 26.500 | 4 | −120.01671 | −0.011 | 0.0011 |
| VASP | r2scan+rvv10 | 500 | Cr2Br6 | 26.500 | 5 | −114.64645 |  | 0.4877 |
| VASP | r2scan+rvv10 (spin) | 500 | Cr2Br6 | 26.500 | 5 | −119.98252 |  | 0.0051 |
| VASP | r2scan+rvv10 (spin) | 500 | Cr2Br6 | 26.500 | 5 | −119.95064 |  | 0.0162 |
| VASP | r2scan+rvv10 (spin) | 500 | Cr4Br12 | 26.500 | 4 | −239.95927 |  | 0.0068 |
| VASP | r2scan+rvv10 (spin) | 500 | Cr2Br6 | 26.500 | 8 | −119.98246 |  | 0.0043 |
| VASP | r2scan+rvv10 (spin) | 500 | Cr4Br12 | 26.500 | 4 | −239.89884 |  | 0.0159 |
| VASP | r2scan+rvv10 (spin) | 600 | Cr2Br6 | 26.500 | 19 | −120.01570 | 0.071 | 0.0032 |
| VASP | r2scan+rvv10 (spin) | 500 | Li1Br1 | 20.878 | 10 | −20.60768 |  | 0.0000 |
| VASP | r2scan+rvv10 | 600 | Li1Br1 | 20.242 | 8 | −20.60864 | 0.021 | 0.0000 |
| VASP | r2scan+rvv10 | 600 | Li1Br1 | 20.242 | 29 | −20.61835 | −0.082 | 0.0000 |
| VASP | r2scan+rvv10 (spin) | 500 | Cr4As4 | 17.198 | 12 | −126.29397 |  | 0.0403 |
| VASP | r2scan+rvv10 (spin) | 600 | Cr4As4 | 16.804 | 16 | −126.35345 | −0.010 | 0.0046 |
| VASP | r2scan+rvv10 (spin) | 500 | Cr4As4 | 16.804 | 40 | −126.21651 |  | 0.1267 |
| VASP | r2scan+rvv10 (spin) | 500 | Cr4As4 | 16.804 | 40 | −126.27616 |  | 0.0069 |
| VASP | r2scan+rvv10 (spin) | 500 | Cr4As4 | 16.804 | 40 | −126.10564 |  | 0.0912 |
| VASP | r2scan+rvv10 (spin) | 500 | Cr4As4 | 16.804 | 40 | −126.10186 |  | 0.0050 |
| VASP | r2scan+rvv10 (spin) | 500 | Cr8As8 | 16.804 | 53 | −252.35322 |  | 0.4127 |
| VASP | r2scan+rvv10 (spin) | 500 | Cr4As4 | 16.804 | 48 | −126.27965 |  | 0.0109 |
| VASP | r2scan+rvv10 (spin) | 500 | Cr8As8 | 16.804 | 36 | −252.20246 |  | 0.1011 |
| VASP | r2scan+rvv10 (spin) | 500 | Cr4As4 | 16.804 | 46 | −126.28411 |  | 0.0016 |
| VASP | r2scan+rvv10 (spin) | 500 | Cr8As8 | 16.804 | 30 | −252.12282 |  | 0.3834 |
| VASP | r2scan+rvv10 (spin) | 500 | Cr4As4 | 16.804 | 48 | −126.27938 |  | 0.0082 |
| VASP | r2scan+rvv10 (spin) | 600 | Cr4As4 | 16.508 | 16 | −126.46461 | 0.080 | 0.0061 |
| VASP | r2scan+rvv10 (spin) | 600 | Cr4As4 | 16.554 | 18 | −126.47375 | −0.088 | 0.0086 |
| VASP | r2scan+rvv10 (spin) | 600 | Cr4As4 | 16.554 | 75 | −126.47436 | −0.288 | 0.0062 |
| VASP | r2scan+rvv10 (spin) | 600 | Cr4As4 | 16.804 | 72 | −126.34653 | 0.158 | 0.0036 |
| VASP | r2scan+rvv10 (spin) | 500 | Cr4As4 | 17.198 | 40 | −126.23520 |  | 0.0303 |
| VASP | r2scan+rvv10 (spin) | 500 | Cr4As4 | 17.198 | 40 | −126.02494 |  | 0.0778 |
| VASP | r2scan+rvv10 (spin) | 500 | Cr4As4 | 17.198 | 40 | −126.17610 |  | 0.0930 |
| VASP | r2scan+rvv10 (spin) | 600 | Cr4As4 | 16.414 | 16 | −126.36584 | 0.047 | 0.0118 |
| VASP | r2scan+rvv10 (spin) | 600 | Cr4As4 | 16.414 | 72 | −126.36184 | 0.259 | 0.0135 |
| VASP | r2scan+rvv10 (spin) | 500 | Cr4As4 | 16.554 | 40 | −125.93014 |  | 0.0119 |
| VASP | r2scan+rvv10 (spin) | 500 | Cr4As4 | 16.554 | 40 | −126.09477 |  | 0.0491 |
| VASP | r2scan+rvv10 (spin) | 500 | Cr4As4 | 16.554 | 40 | −125.55399 |  | 0.1756 |
| VASP | r2scan+rvv10 (spin) | 500 | Cr4As4 | 16.554 | 40 | −126.39313 |  | 0.0056 |
| VASP | r2scan+rvv10 (spin) | 500 | Cr8As8 | 16.554 | 33 | −252.17368 |  | 0.1579 |
| VASP | r2scan+rvv10 (spin) | 500 | Cr4As4 | 16.554 | 46 | −125.92228 |  | 0.0159 |
| VASP | r2scan+rvv10 (spin) | 500 | Cr8As8 | 16.554 | 30 | −252.10234 |  | 0.6568 |
| VASP | r2scan+rvv10 (spin) | 500 | Cr4As4 | 16.554 | 48 | −125.92311 |  | 0.0028 |
| VASP | r2scan+rvv10 (spin) | 500 | Cr2Br6 | 31.342 | 5 | −119.78610 |  | 0.0491 |
| VASP | r2scan+rvv10 (spin) | 600 | Cr2Br6 | 26.516 | 4 | −120.01692 | −0.065 | 0.0121 |
| VASP | r2scan+rvv10 (spin) | 600 | Cr2Br6 | 26.515 | 4 | −120.01677 | 0.003 | 0.0026 |
| VASP | r2scan+rvv10 | 500 | Cr2Br6 | 26.515 | 5 | −114.64649 |  | 0.4923 |
| VASP | r2scan+rvv10 (spin) | 500 | Cr2Br6 | 26.515 | 5 | −119.98249 |  | 0.0044 |
| VASP | r2scan+rvv10 (spin) | 500 | Cr2Br6 | 26.515 | 5 | −119.95058 |  | 0.0202 |
| VASP | r2scan+rvv10 (spin) | 500 | Cr4Br12 | 26.515 | 4 | −239.95920 |  | 0.0054 |
| VASP | r2scan+rvv10 (spin) | 500 | Cr2Br6 | 26.515 | 8 | −119.98245 |  | 0.0040 |
| VASP | r2scan+rvv10 (spin) | 500 | Cr4Br12 | 26.515 | 4 | −239.89869 |  | 0.0189 |
| VASP | r2scan+rvv10 (spin) | 600 | Cr2Br6 | 26.515 | 19 | −120.01572 | 0.069 | 0.0012 |
| VASP | r2scan+rvv10 (spin) | 500 | Cr2Br6 | 31.342 | 14 | −119.78608 |  | 0.0490 |
| VASP | r2scan+rvv10 (spin) | 500 | Cr2Br6 | 31.342 | 14 | −119.75584 |  | 0.0468 |
| VASP | r2scan+rvv10 (spin) | 500 | Cr4Br12 | 31.342 | 8 | −239.57105 |  | 0.0500 |
| VASP | r2scan+rvv10 (spin) | 500 | Li5Cr1Br8 | 22.853 | 7 | −163.01836 |  | 0.0618 |
| VASP | r2scan+rvv10 (spin) | 600 | Li5Cr1Br8 | 22.513 | 5 | −163.02250 | 0.004 | 0.0132 |
| VASP | r2scan+rvv10 | 500 | Li5Cr1Br8 | 22.513 | 7 | −159.95275 |  | 0.2391 |
| VASP | r2scan+rvv10 (spin) | 500 | Li5Cr1Br8 | 22.513 | 7 | −163.02777 |  | 0.0129 |
| VASP | r2scan+rvv10 (spin) | 500 | Li10Cr2Br16 | 22.513 | 6 | −326.05389 |  | 0.0160 |
| VASP | r2scan+rvv10 (spin) | 500 | Li5Cr1Br8 | 22.513 | 10 | −163.02718 |  | 0.0129 |
| VASP | r2scan+rvv10 (spin) | 600 | Li5Cr1Br8 | 22.513 | 18 | −163.06741 | −0.060 | 0.0140 |
| VASP | r2scan+rvv10 (spin) | 500 | Cr1Br2 | 29.424 | 21 | −45.52516 |  | 0.0298 |
| VASP | r2scan+rvv10 (spin) | 600 | Cr1Br2 | 26.822 | 18 | −45.57329 | −0.030 | 0.0029 |
| VASP | r2scan+rvv10 (spin) | 600 | Cr1Br2 | 26.770 | 21 | −45.57320 | 0.013 | 0.0027 |
| VASP | r2scan+rvv10 (spin) | 600 | Cr1Br2 | 26.770 | 78 | −45.57445 | 0.063 | 0.0022 |
| VASP | r2scan+rvv10 (spin) | 500 | Cr2Br4 | 26.770 | 20 | −91.14664 |  | 0.0242 |
| VASP | r2scan+rvv10 (spin) | 500 | Cr1Br2 | 26.770 | 39 | −45.55918 |  | 0.0026 |
| VASP | r2scan+rvv10 (spin) | 500 | Cr1Br2 | 26.770 | 34 | −45.55925 |  | 0.0024 |
| VASP | r2scan+rvv10 (spin) | 500 | Cr2Br4 | 26.770 | 38 | −91.14845 |  | 0.0189 |
| VASP | r2scan+rvv10 (spin) | 500 | Cr1Br2 | 26.770 | 43 | −45.55953 |  | 0.0027 |
| VASP | r2scan+rvv10 (spin) | 500 | Cr2Br4 | 26.770 | 20 | −91.11851 |  | 0.0047 |
| VASP | r2scan+rvv10 (spin) | 500 | Cr1Br2 | 26.770 | 39 | −45.55948 |  | 0.0026 |
| VASP | r2scan+rvv10 (spin) | 500 | Cr2Br4 | 26.770 | 20 | −91.14631 |  | 0.0265 |
| VASP | r2scan+rvv10 (spin) | 500 | Cr4Br8 | 26.770 | 16 | −182.29483 |  | 0.0306 |
| VASP | r2scan+rvv10 (spin) | 500 | Cr1Br2 | 26.770 | 42 | −45.55946 |  | 0.0024 |
| VASP | r2scan+rvv10 (spin) | 500 | Cr2Br4 | 26.770 | 28 | −91.14825 |  | 0.0218 |
| VASP | r2scan+rvv10 (spin) | 600 | Cr2Br4 | 26.770 | 68 | −91.17946 | −0.198 | 0.0199 |
| VASP | r2scan+rvv10 (spin) | 500 | Li2Cr1Br4 | 22.639 | 8 | −86.61202 |  | 0.0933 |
| VASP | r2scan+rvv10 (spin) | 600 | Li2Cr1Br4 | 22.461 | 12 | −86.66454 | 0.013 | 0.0101 |
| VASP | r2scan+rvv10 (spin) | 500 | Li4Cr2Br8 | 22.461 | 20 | −172.99196 |  | 0.0691 |
| VASP | r2scan+rvv10 (spin) | 500 | Li2Cr1Br4 | 22.461 | 21 | −86.64362 |  | 0.0043 |
| VASP | r2scan+rvv10 (spin) | 500 | Li2Cr1Br4 | 22.461 | 18 | −86.63961 |  | 0.0103 |
| VASP | r2scan+rvv10 (spin) | 500 | Li4Cr2Br8 | 22.461 | 15 | −173.28736 |  | 0.0028 |
| VASP | r2scan+rvv10 (spin) | 600 | Li2Cr1Br4 | 22.461 | 38 | −86.66680 | 0.025 | 0.0162 |
| VASP | r2scan+rvv10 (spin) | 500 | Cr2As4 | 18.220 | 16 | −91.52855 |  | 0.1963 |
| VASP | r2scan+rvv10 (spin) | 600 | Cr2As4 | 18.107 | 22 | −91.63935 | 0.039 | 0.0030 |
| VASP | r2scan+rvv10 | 500 | Cr2As4 | 18.107 | 52 | −89.02274 |  | 1.3159 |
| VASP | r2scan+rvv10 (spin) | 500 | Cr2As4 | 18.107 | 52 | −91.60648 |  | 0.0433 |
| VASP | r2scan+rvv10 (spin) | 500 | Cr2As4 | 18.107 | 52 | −91.37371 |  | 0.0257 |
| VASP | r2scan+rvv10 (spin) | 500 | Cr4As8 | 18.107 | 39 | −183.63774 |  | 0.2136 |
| VASP | r2scan+rvv10 (spin) | 500 | Cr2As4 | 18.107 | 54 | −91.60196 |  | 0.0247 |
| VASP | r2scan+rvv10 (spin) | 500 | Cr4As8 | 18.107 | 40 | −183.08597 |  | 0.2201 |
| VASP | r2scan+rvv10 (spin) | 500 | Cr4As8 | 18.107 | 30 | −183.63078 |  | 0.2247 |
| VASP | r2scan+rvv10 (spin) | 500 | Cr2As4 | 18.107 | 54 | −91.60438 |  | 0.0528 |
| VASP | r2scan+rvv10 (spin) | 500 | Cr4As8 | 18.107 | 27 | −183.67702 |  | 0.2107 |
| VASP | r2scan+rvv10 (spin) | 500 | Cr2As4 | 18.107 | 54 | −91.60606 |  | 0.0795 |
| VASP | r2scan+rvv10 (spin) | 500 | Cr4As8 | 18.107 | 39 | −183.66377 |  | 0.2329 |
| VASP | r2scan+rvv10 (spin) | 500 | Cr2As4 | 18.107 | 54 | −91.60619 |  | 0.0780 |
| VASP | r2scan+rvv10 (spin) | 600 | Cr4As8 | 17.456 | 10 | −183.90784 | 0.043 | 0.0065 |
| VASP | r2scan+rvv10 (spin) | 600 | Cr4As8 | 17.497 | 12 | −183.92951 | −0.030 | 0.0132 |
| VASP | r2scan+rvv10 (spin) | 600 | Cr4As8 | 17.456 | 74 | −183.92576 | 0.244 | 0.0254 |
| VASP | r2scan+rvv10 (spin) | 600 | Cr4As8 | 17.497 | 51 | −183.93603 | 0.102 | 0.0259 |
| VASP | r2scan+rvv10 (spin) | 500 | Cr2As4 | 18.220 | 52 | −91.56473 |  | 0.2118 |
| VASP | r2scan+rvv10 (spin) | 500 | Cr2As4 | 18.220 | 52 | −91.30899 |  | 0.1459 |
| VASP | r2scan+rvv10 (spin) | 500 | Cr4As8 | 18.220 | 39 | −183.38248 |  | 0.1250 |
| VASP | r2scan+rvv10 (spin) | 500 | Cr2As4 | 18.220 | 54 | −91.55860 |  | 0.2127 |
| VASP | r2scan+rvv10 (spin) | 500 | Cr2As4 | 17.497 | 54 | −91.50787 |  | 0.2661 |
| VASP | r2scan+rvv10 (spin) | 500 | Cr2As4 | 17.497 | 54 | −91.34654 |  | 0.2597 |
| VASP | r2scan+rvv10 (spin) | 500 | Cr4As8 | 17.497 | 39 | −183.84672 |  | 0.0421 |
| VASP | r2scan+rvv10 (spin) | 500 | Cr2As4 | 17.497 | 54 | −91.49733 |  | 0.1645 |
| VASP | r2scan+rvv10 (spin) | 500 | Cr4As8 | 17.497 | 27 | −183.86088 |  | 0.0756 |
| VASP | r2scan+rvv10 (spin) | 500 | Cr2As4 | 17.497 | 54 | −91.50721 |  | 0.2649 |
| VASP | r2scan+rvv10 (spin) | 500 | Cr6Br18 | 28.510 | 3 | −359.78870 |  | 0.0542 |
| VASP | r2scan+rvv10 (spin) | 600 | Cr6Br18 | 26.722 | 3 | −360.03173 | −0.064 | 0.0144 |
| VASP | r2scan+rvv10 | 500 | Cr6Br18 | 26.722 | 3 | −343.94819 |  | 0.4734 |
| VASP | r2scan+rvv10 (spin) | 500 | Cr6Br18 | 26.722 | 3 | −359.93209 |  | 0.0177 |
| VASP | r2scan+rvv10 (spin) | 500 | Cr6Br18 | 26.722 | 3 | −359.84186 |  | 0.0116 |
| VASP | r2scan+rvv10 (spin) | 500 | Cr6Br18 | 26.722 | 4 | −359.93154 |  | 0.0173 |
| VASP | r2scan+rvv10 (spin) | 600 | Cr6Br18 | 26.722 | 9 | −360.03377 | −0.041 | 0.0161 |
